# More states and competing phases in DFT: CsZnCuF4

DFT here is VASP in r²SCAN+rVV10.

S37, as DFT relaxed it:
P-1; a 6.241, b 7.171, c 10.246, α 87.7, β 87.0, γ 82.5
Cs 2i 0.274 0.542 0.636
Cs 2i 0.697 0.981 0.133
Zn 1e 0.500 0.500 0.000
Zn 1c 0.000 0.500 0.000
Zn 2i 0.801 0.273 0.726
Cu 2i 0.210 0.031 0.488
Cu 2i 0.209 0.226 0.273
F 2i 0.237 0.448 0.354
F 2i 0.376 0.824 0.414
F 2i 0.165 0.002 0.200
F 2i 0.987 0.649 0.160
F 2i 0.545 0.339 0.841
F 2i 0.233 0.642 0.917
F 2i 0.935 0.790 0.403
F 2i 0.723 0.670 0.930
Cs has 7 or 9 F at 2.81–3.37 Å; Zn has 6 F at 1.95–2.12 Å; Cu has 2 or 3 F at 1.84–2.21 Å.

The relaxation of S37 on the coarser k-mesh, printed by the script:
step   energy/eV  volume/Å³  force/(eV/Å)  pressure/GPa  cycles
   1  -291.12807    459.555        0.2801        -0.297      12
   2  -291.15093    450.416        0.2916         0.394      14
   3  -291.23858     448.76        0.1006         0.309      15
   4  -291.24419    452.041        0.1401         -0.04      15
   5  -291.24791    452.182        0.0341        -0.141      14
   6  -291.24877    450.924        0.0101         0.147      13
   7   -291.2486    452.038        0.0257         0.115      14
   8  -291.24696    453.784        0.0114        -0.053      14

VASP's OSZICAR for S37, on the final 4×3×3 k-mesh:
       N       E                     dE             d eps       ncg     rms          rms(c)
DAV:   1    -0.292187261776E+03   -0.29219E+03   -0.82693E+00  8944   0.266E+01    0.121E+01
DAV:   2    -0.291826583306E+03    0.36068E+00   -0.81872E+00  7336   0.430E+01    0.982E+00
DAV:   3    -0.291265347608E+03    0.56124E+00   -0.21233E+00  7776   0.157E+01    0.274E+00
DAV:   4    -0.291244941422E+03    0.20406E-01   -0.41283E-01  9112   0.601E+00    0.177E+00
DAV:   5    -0.291253378287E+03   -0.84369E-02   -0.13275E-01 10352   0.225E+00    0.118E+00
DAV:   6    -0.291253036208E+03    0.34208E-03   -0.52180E-02  7584   0.174E+00    0.463E-01
DAV:   7    -0.291252575484E+03    0.46072E-03   -0.10038E-02  9456   0.827E-01    0.360E-01
DAV:   8    -0.291252360740E+03    0.21474E-03   -0.21347E-03  9392   0.537E-01    0.168E-01
DAV:   9    -0.291252358724E+03    0.20159E-05   -0.71656E-04 10344   0.209E-01    0.556E-02
DAV:  10    -0.291252336106E+03    0.22618E-04   -0.16459E-04  9304   0.167E-01    0.290E-02
DAV:  11    -0.291252335318E+03    0.78855E-06   -0.31099E-05  6016   0.804E-02
   1 F= -.29125234E+03 E0= -.29125234E+03  d E =-.259074E-26

S1441, as DFT relaxed it:
Cmcm; a 4.365, b 15.124, c 5.999, α 90.0, β 90.0, γ 90.0
Cs 4c 0.000 0.393 0.750
Zn 4c 0.500 0.591 0.750
Cu 4c 0.000 0.269 0.250
F 4c 0.000 0.405 0.250
F 4a 0.500 0.500 0.500
F 8f 0.500 0.313 0.023
Cs has 13 F at 2.99–3.39 Å; Zn has 6 F at 1.99–2.18 Å; Cu has 3 F at 2.05–2.06 Å.

The relaxation of S1441 on the coarser k-mesh, printed by the script:
step   energy/eV  volume/Å³  force/(eV/Å)  pressure/GPa  cycles
   1  -144.82673    198.643        0.2481        -0.116       9
   2   -144.8175    194.691        0.2453         1.122      15
   3  -144.85436     197.95        0.0217         0.023      15
   4  -144.85486     198.02        0.0054        -0.062      14

VASP's OSZICAR for S1441, on the final 6×4×3 k-mesh:
       N       E                     dE             d eps       ncg     rms          rms(c)
DAV:   1    -0.144984084065E+03   -0.14498E+03   -0.38540E+00  7328   0.227E+01    0.406E+00
DAV:   2    -0.144875721379E+03    0.10836E+00   -0.16392E+00  7248   0.205E+01    0.272E+00
DAV:   3    -0.144856600996E+03    0.19120E-01   -0.20080E-01  6768   0.409E+00    0.136E+00
DAV:   4    -0.144856162974E+03    0.43802E-03   -0.14785E-02  8992   0.210E+00    0.465E-01
DAV:   5    -0.144855899761E+03    0.26321E-03   -0.61013E-03  8424   0.755E-01    0.140E-01
DAV:   6    -0.144855835618E+03    0.64143E-04   -0.11173E-03  7864   0.507E-01    0.494E-02
DAV:   7    -0.144855847450E+03   -0.11831E-04   -0.16368E-04  8000   0.170E-01    0.342E-02
DAV:   8    -0.144855845546E+03    0.19033E-05   -0.15742E-05  5560   0.598E-02
   1 F= -.14485585E+03 E0= -.14485585E+03  d E =-.559625E-11

S14, as DFT relaxed it:
I212121; a 4.022, b 6.281, c 17.659, α 90.0, β 90.0, γ 90.0
Cs 4c 0.500 0.750 0.654
Zn 4c 0.000 0.250 0.674
Cu 4b 0.250 0.589 0.000
F 4a 0.000 0.000 0.750
F 8d 0.999 0.540 0.915
F 4c 0.500 0.250 0.675
Cs has 11 F at 2.97–3.16 Å; Zn has 6 F at 2.01–2.06 Å; Cu has 2 F at 1.83 Å.

The relaxation of S14 on the coarser k-mesh, printed by the script:
step   energy/eV  volume/Å³  force/(eV/Å)  pressure/GPa  cycles
   1  -145.49549     223.88        0.2075        -0.324      11
   2  -145.48343     219.43        0.2128         0.745      14
   3  -145.53734    223.377        0.0599        -0.078      14
   4  -145.53975    223.037        0.0096        -0.031      12

VASP's OSZICAR for S14, on the final 6×4×3 k-mesh:
       N       E                     dE             d eps       ncg     rms          rms(c)
DAV:   1    -0.145604472537E+03   -0.14560E+03   -0.23122E+00  7872   0.164E+01    0.276E+00
DAV:   2    -0.145562327258E+03    0.42145E-01   -0.87562E-01  8088   0.191E+01    0.203E+00
DAV:   3    -0.145542472384E+03    0.19855E-01   -0.19280E-01  8008   0.489E+00    0.132E+00
DAV:   4    -0.145541075200E+03    0.13972E-02   -0.19584E-02  9432   0.156E+00    0.742E-01
DAV:   5    -0.145539961071E+03    0.11141E-02   -0.46592E-03  9456   0.797E-01    0.149E-01
DAV:   6    -0.145539770180E+03    0.19089E-03   -0.88298E-04  9552   0.402E-01    0.566E-02
DAV:   7    -0.145539764665E+03    0.55143E-05   -0.19905E-04  8888   0.141E-01    0.311E-02
DAV:   8    -0.145539747762E+03    0.16903E-04   -0.84767E-06  5248   0.998E-02    0.162E-02
DAV:   9    -0.145539742915E+03    0.48472E-05   -0.22724E-05  7128   0.109E-01    0.811E-03
DAV:  10    -0.145539744630E+03   -0.17146E-05   -0.24024E-05  5488   0.409E-02
   1 F= -.14553974E+03 E0= -.14553974E+03  d E =-.186031E-29

Cs3Zn2F7, as DFT relaxed it:
I4/mmm; a 4.214, b 4.214, c 22.774, α 90.0, β 90.0, γ 90.0
Cs 4e 0.000 0.000 0.687
Cs 2b 0.500 0.500 0.000
Zn 4e 0.000 0.000 0.909
F 2a 0.000 0.000 0.000
F 8g 0.000 0.500 0.593
F 4e 0.000 0.000 0.822
Cs has 9 or 12 F at 2.98–3.08 Å; Zn has 6 F at 1.99–2.11 Å.

The relaxation of Cs3Zn2F7 on the coarser k-mesh, printed by the script:
step   energy/eV  volume/Å³  force/(eV/Å)  pressure/GPa  cycles
   1  -149.64604    205.549        0.0582        -0.796      12
   2   -149.6549    201.466        0.0514         0.248      16
   3  -149.66562    201.975        0.0211          0.12      18
   4   -149.6658    202.233        0.0058        -0.058      13

VASP's OSZICAR for Cs3Zn2F7, on the final 6×6×2 k-mesh:
       N       E                     dE             d eps       ncg     rms          rms(c)
DAV:   1    -0.149801191192E+03   -0.14980E+03   -0.30500E+00  4248   0.233E+01    0.347E+00
DAV:   2    -0.149668785911E+03    0.13241E+00   -0.62090E-01  4936   0.181E+01    0.175E+00
DAV:   3    -0.149666735719E+03    0.20502E-02   -0.72683E-02  5408   0.232E+00    0.122E+00
DAV:   4    -0.149667293509E+03   -0.55779E-03   -0.18385E-02  5312   0.217E+00    0.523E-01
DAV:   5    -0.149665941900E+03    0.13516E-02   -0.58876E-03  5448   0.165E+00    0.753E-02
DAV:   6    -0.149665998093E+03   -0.56193E-04   -0.74529E-04  5152   0.522E-01    0.482E-02
DAV:   7    -0.149665999860E+03   -0.17672E-05   -0.61279E-05  5344   0.102E-01    0.327E-02
DAV:   8    -0.149666011507E+03   -0.11647E-04   -0.14000E-05  3608   0.417E-02    0.879E-03
DAV:   9    -0.149666015978E+03   -0.44707E-05   -0.14711E-05  3008   0.471E-02    0.904E-03
DAV:  10    -0.149666009067E+03    0.69105E-05   -0.26743E-06  2248   0.363E-02    0.363E-03
DAV:  11    -0.149666006541E+03    0.25260E-05   -0.17979E-06  2184   0.203E-02
   1 F= -.14966601E+03 E0= -.14966601E+03  d E =-.745775E-11

Cs2ZnF4, as DFT relaxed it:
I4/mmm; a 4.230, b 4.230, c 14.374, α 90.0, β 90.0, γ 90.0
Cs 4e 0.000 0.000 0.649
Zn 2a 0.000 0.000 0.000
F 4e 0.000 0.000 0.862
F 4c 0.000 0.500 0.000
Cs has 9 F at 3.00–3.07 Å; Zn has 6 F at 1.98–2.12 Å.

The relaxation of Cs2ZnF4 on the coarser k-mesh, printed by the script:
step  energy/eV  volume/Å³  force/(eV/Å)  pressure/GPa  cycles
   1  -92.44876    131.762        0.0386        -0.894      11
   2  -92.45797    129.145        0.0394        -0.073      13
   3  -92.45875    128.603        0.0066         0.044      13

VASP's OSZICAR for Cs2ZnF4, on the final 6×6×3 k-mesh:
       N       E                     dE             d eps       ncg     rms          rms(c)
DAV:   1    -0.924979258595E+02   -0.92498E+02   -0.15103E+00  2944   0.269E+01    0.214E+00
DAV:   2    -0.924585734246E+02    0.39352E-01   -0.25056E-01  3080   0.192E+01    0.137E+00
DAV:   3    -0.924591288512E+02   -0.55543E-03   -0.26193E-02  3448   0.171E+00    0.748E-01
DAV:   4    -0.924589758645E+02    0.15299E-03   -0.38422E-03  3432   0.882E-01    0.184E-01
DAV:   5    -0.924587996239E+02    0.17624E-03   -0.32181E-04  3672   0.316E-01    0.712E-02
DAV:   6    -0.924588176498E+02   -0.18026E-04   -0.21508E-04  3608   0.156E-01    0.412E-02
DAV:   7    -0.924588226827E+02   -0.50330E-05   -0.67375E-05  3824   0.137E-01    0.141E-02
DAV:   8    -0.924588137006E+02    0.89821E-05   -0.13088E-05  3176   0.822E-02    0.423E-03
DAV:   9    -0.924588124015E+02    0.12992E-05   -0.11648E-06  1672   0.203E-02
   1 F= -.92458812E+02 E0= -.92458812E+02  d E =-.677212E-12

Cs2Zn3F8, as DFT relaxed it:
C2/m; a 13.735, b 6.327, c 5.424, α 90.0, β 108.0, γ 90.0
Cs 4i 0.726 0.000 0.681
Zn 2c 0.000 0.000 0.500
Zn 4g 0.000 0.742 0.000
F 4i 0.905 0.500 0.012
F 4i 0.917 0.000 0.104
F 8j 0.579 0.717 0.372
Cs has 6 F at 2.81–3.10 Å; Zn has 6 F at 1.99–2.16 Å.

The relaxation of Cs2Zn3F8 on the coarser k-mesh, printed by the script:
step   energy/eV  volume/Å³  force/(eV/Å)  pressure/GPa  cycles
   1  -135.92594    227.454        0.0456        -0.613      12
   2  -135.93202    222.932        0.0436         0.319      16
   3  -135.93834    224.122        0.0094        -0.032      12

VASP's OSZICAR for Cs2Zn3F8, on the final 5×4×4 k-mesh:
       N       E                     dE             d eps       ncg     rms          rms(c)
DAV:   1    -0.135960096036E+03   -0.13596E+03   -0.23266E+00  5968   0.156E+01    0.228E+00
DAV:   2    -0.135946603753E+03    0.13492E-01   -0.24711E-01  6896   0.644E+00    0.158E+00
DAV:   3    -0.135939531855E+03    0.70719E-02   -0.39567E-02  6992   0.463E+00    0.109E+00
DAV:   4    -0.135940129434E+03   -0.59758E-03   -0.15522E-02  6864   0.556E+00    0.462E-01
DAV:   5    -0.135938509151E+03    0.16203E-02   -0.33594E-03  7064   0.231E+00    0.107E-01
DAV:   6    -0.135938290869E+03    0.21828E-03   -0.23988E-03  7520   0.166E+00    0.431E-02
DAV:   7    -0.135938338374E+03   -0.47505E-04   -0.33236E-04  7024   0.173E-01    0.362E-02
DAV:   8    -0.135938344045E+03   -0.56711E-05   -0.29519E-05  5640   0.125E-01    0.216E-02
DAV:   9    -0.135938354842E+03   -0.10797E-04   -0.59474E-05  7856   0.219E-01    0.808E-03
DAV:  10    -0.135938342379E+03    0.12463E-04   -0.31007E-06  3008   0.451E-02    0.423E-03
DAV:  11    -0.135938340526E+03    0.18534E-05   -0.18477E-06  2984   0.410E-02
   1 F= -.13593834E+03 E0= -.13593834E+03  d E =-.582044E-27

ZnCuF4, as DFT relaxed it:
C2/c; a 10.870, b 5.455, c 4.890, α 90.0, β 113.0, γ 90.0
Zn 4e 0.000 0.298 0.250
Cu 4c 0.750 0.250 0.500
F 8f 0.892 0.397 0.822
F 8f 0.634 0.390 0.667
Zn has 6 F at 1.95–2.15 Å; Cu has 4 F at 1.90 Å.

The relaxation of ZnCuF4 on the coarser k-mesh, printed by the script:
step  energy/eV  volume/Å³  force/(eV/Å)  pressure/GPa  cycles
   1  -86.92681    133.675        0.0962         0.061      17
   2   -86.9181    131.016        0.0969         1.387      15
   3  -86.92876    133.461         0.004        -0.043      19

VASP's OSZICAR for ZnCuF4, on the final 5×5×5 k-mesh:
       N       E                     dE             d eps       ncg     rms          rms(c)
DAV:   1     0.187185101047E+04    0.18719E+04   -0.52780E+04 14716   0.368E+03
DAV:   2     0.408533080384E+03   -0.14633E+04   -0.13012E+04 13308   0.116E+03
DAV:   3    -0.448173285551E+02   -0.45335E+03   -0.42926E+03 14700   0.511E+02
DAV:   4    -0.118281786386E+03   -0.73464E+02   -0.71093E+02 15680   0.260E+02
DAV:   5    -0.124640031952E+03   -0.63582E+01   -0.62819E+01 16720   0.886E+01
DAV:   6    -0.125335931145E+03   -0.69590E+00   -0.69475E+00 17616   0.247E+01    0.211E+01
DAV:   7    -0.884469760788E+02    0.36889E+02   -0.29054E+01 15888   0.729E+01    0.268E+01
DAV:   8    -0.875447424271E+02    0.90223E+00   -0.57704E+00 19456   0.241E+01    0.207E+01
DAV:   9    -0.869068689818E+02    0.63787E+00   -0.27159E+00 20576   0.244E+01    0.105E+01
DAV:  10    -0.869219240980E+02   -0.15055E-01   -0.47300E-01 20488   0.977E+00    0.611E+00
DAV:  11    -0.869250047258E+02   -0.30806E-02   -0.10662E-01 16488   0.494E+00    0.959E-01
DAV:  12    -0.869266353002E+02   -0.16306E-02   -0.21924E-02 16912   0.231E+00    0.494E-01
DAV:  13    -0.869280252431E+02   -0.13899E-02   -0.65667E-03 18128   0.126E+00    0.189E-01
DAV:  14    -0.869285292054E+02   -0.50396E-03   -0.40555E-04 18296   0.309E-01    0.125E-01
DAV:  15    -0.869287105882E+02   -0.18138E-03   -0.26064E-04 15616   0.148E-01    0.467E-02
DAV:  16    -0.869287442363E+02   -0.33648E-04   -0.76867E-05 16192   0.100E-01    0.218E-02
DAV:  17    -0.869287442992E+02   -0.62839E-07   -0.10043E-05  9360   0.480E-02
   1 F= -.86928744E+02 E0= -.86928744E+02  d E =-.283776E-18  mag=     2.0000

Cs3Cu2F7, as DFT relaxed it:
I4/mmm; a 4.260, b 4.260, c 22.134, α 90.0, β 90.0, γ 90.0
Cs 4e 0.000 0.000 0.685
Cs 2b 0.500 0.500 0.000
Cu 4e 0.000 0.000 0.910
F 8g 0.500 0.000 0.593
F 2a 0.000 0.000 0.000
F 4e 0.000 0.000 0.824
Cs has 9 or 12 F at 2.95–3.08 Å; Cu has 6 F at 1.90–2.13 Å.

The relaxation of Cs3Cu2F7 on the coarser k-mesh, printed by the script:
step   energy/eV  volume/Å³  force/(eV/Å)  pressure/GPa  cycles
   1  -148.99515    197.721        0.1932         0.366      25
   2  -148.99389    201.701        0.2162        -0.689      19
   3  -149.02722    199.963        0.0972        -0.027      17
   4  -149.02084    202.089        0.2857         0.132      18
   5  -149.03619    200.798        0.0198        -0.015      16

VASP's OSZICAR for Cs3Cu2F7, on the final 8×8×3 k-mesh:
       N       E                     dE             d eps       ncg     rms          rms(c)
DAV:   1     0.150086393479E+04    0.15009E+04   -0.46715E+04 15048   0.171E+03
DAV:   2     0.113694732984E+03   -0.13872E+04   -0.13234E+04 23444   0.713E+02
DAV:   3    -0.174275506641E+03   -0.28797E+03   -0.28012E+03 24744   0.309E+02
DAV:   4    -0.189837627032E+03   -0.15562E+02   -0.15313E+02 24048   0.995E+01
DAV:   5    -0.190364400008E+03   -0.52677E+00   -0.52306E+00 24656   0.161E+01
DAV:   6    -0.190388078156E+03   -0.23678E-01   -0.23600E-01 24176   0.358E+00    0.199E+01
DAV:   7    -0.151351872727E+03    0.39036E+02   -0.30192E+01 18240   0.405E+01    0.233E+01
DAV:   8    -0.150396249308E+03    0.95562E+00   -0.46455E+00 24048   0.161E+01    0.201E+01
DAV:   9    -0.149339799461E+03    0.10564E+01   -0.22512E+00 24792   0.148E+01    0.115E+01
DAV:  10    -0.149062586234E+03    0.27721E+00   -0.40046E+00 28112   0.198E+01    0.380E+00
DAV:  11    -0.149050229352E+03    0.12357E-01   -0.67301E-01 21648   0.823E+00    0.210E+00
DAV:  12    -0.149042636383E+03    0.75930E-02   -0.12725E-01 26960   0.383E+00    0.110E+00
DAV:  13    -0.149046008673E+03   -0.33723E-02   -0.17110E-02 27646   0.149E+00    0.831E-01
DAV:  14    -0.149047950927E+03   -0.19423E-02   -0.48721E-03 26712   0.922E-01    0.654E-01
DAV:  15    -0.149046276429E+03    0.16745E-02   -0.33722E-03 25566   0.104E+00    0.346E-01
DAV:  16    -0.149046028437E+03    0.24799E-03   -0.30081E-03 24856   0.465E-01    0.142E-01
DAV:  17    -0.149046296364E+03   -0.26793E-03   -0.39431E-04 19774   0.300E-01    0.839E-02
DAV:  18    -0.149046385732E+03   -0.89369E-04   -0.27382E-04 24776   0.192E-01    0.525E-02
DAV:  19    -0.149046385229E+03    0.50304E-06   -0.64678E-05 23680   0.891E-02    0.392E-02
DAV:  20    -0.149046367954E+03    0.17275E-04   -0.84566E-05 25480   0.131E-01    0.191E-02
DAV:  21    -0.149046368150E+03   -0.19601E-06   -0.13489E-05 16928   0.490E-02
   1 F= -.14904637E+03 E0= -.14904099E+03  d E =-.107508E-01  mag=     2.0000

CsCu3F7, as DFT relaxed it:
C2/c; a 13.678, b 7.380, c 6.805, α 90.0, β 119.1, γ 90.0
Cs 4b 0.000 0.500 0.000
Cu 4d 0.750 0.750 0.500
Cu 4a 0.000 0.000 0.500
Cu 4c 0.750 0.250 0.500
F 4e 0.000 0.873 0.250
F 8f 0.802 0.512 0.053
F 8f 0.680 0.711 0.184
F 8f 0.895 0.166 0.995
Cs has 10 F at 2.84–3.24 Å; Cu has 4 or 6 F at 1.86–2.10 Å.

The relaxation of CsCu3F7 on the coarser k-mesh, printed by the script:
step   energy/eV  volume/Å³  force/(eV/Å)  pressure/GPa  cycles
   1  -199.75422    298.503        0.7955         1.154      25
   2  -199.73462      304.5        0.7887        -0.052      20
   3  -199.99138    298.015        0.2541         0.874      18
   4  -200.03779    298.852        0.0819         0.363      16
   5  -200.04026    300.803        0.0806        -0.119      15
   6  -200.04436    300.085        0.0083        -0.084      14

VASP's OSZICAR for CsCu3F7, on the final 4×4×4 k-mesh:
       N       E                     dE             d eps       ncg     rms          rms(c)
DAV:   1     0.293202378744E+04    0.29320E+04   -0.97993E+04 11656   0.190E+03
DAV:   2     0.275437526599E+03   -0.26566E+04   -0.25120E+04 16712   0.887E+02
DAV:   3    -0.238693193148E+03   -0.51413E+03   -0.49515E+03 19056   0.311E+02
DAV:   4    -0.277875436289E+03   -0.39182E+02   -0.37697E+02 18064   0.124E+02
DAV:   5    -0.279711813726E+03   -0.18364E+01   -0.18069E+01 18744   0.247E+01
DAV:   6    -0.279811649242E+03   -0.99836E-01   -0.99022E-01 17776   0.610E+00    0.345E+01
DAV:   7    -0.203058404445E+03    0.76753E+02   -0.81122E+01 13760   0.621E+01    0.439E+01
DAV:   8    -0.201593971848E+03    0.14644E+01   -0.12751E+01 17472   0.210E+01    0.360E+01
DAV:   9    -0.200309440892E+03    0.12845E+01   -0.47142E+00 17040   0.189E+01    0.223E+01
DAV:  10    -0.200058953450E+03    0.25049E+00   -0.26146E+00 18456   0.120E+01    0.108E+01
DAV:  11    -0.200064246084E+03   -0.52926E-02   -0.55291E-01 18136   0.619E+00    0.208E+00
DAV:  12    -0.200047644677E+03    0.16601E-01   -0.22353E-01 14304   0.545E+00    0.156E+00
DAV:  13    -0.200047934381E+03   -0.28970E-03   -0.77123E-02 17440   0.184E+00    0.759E-01
DAV:  14    -0.200050270095E+03   -0.23357E-02   -0.69670E-03 17120   0.114E+00    0.492E-01
DAV:  15    -0.200050760198E+03   -0.49010E-03   -0.37177E-03 14616   0.447E-01    0.317E-01
DAV:  16    -0.200051035975E+03   -0.27578E-03   -0.80522E-04 18960   0.309E-01    0.134E-01
DAV:  17    -0.200051201552E+03   -0.16558E-03   -0.28552E-04 16792   0.126E-01    0.844E-02
DAV:  18    -0.200051204513E+03   -0.29607E-05   -0.69170E-05 15288   0.102E-01    0.463E-02
DAV:  19    -0.200051218981E+03   -0.14468E-04   -0.20744E-05  9976   0.395E-02    0.323E-02
DAV:  20    -0.200051226754E+03   -0.77739E-05   -0.91631E-06  8408   0.470E-02    0.272E-02
DAV:  21    -0.200051225708E+03    0.10461E-05   -0.40086E-06  7408   0.378E-02
   1 F= -.20005123E+03 E0= -.20005123E+03  d E =-.568711E-30  mag=     6.0000

Cs2Cu3F8, as DFT relaxed it:
C2/m; a 11.605, b 5.825, c 6.791, α 90.0, β 104.5, γ 90.0
Cs 4i 0.697 0.000 0.665
Cu 2c 0.000 0.000 0.500
Cu 4g 0.000 0.751 0.000
F 4i 0.889 0.500 0.979
F 4i 0.893 0.000 0.019
F 8j 0.551 0.726 0.344
Cs has 8 F at 2.84–3.27 Å; Cu has 4 or 6 F at 1.87–2.26 Å.

The relaxation of Cs2Cu3F8 on the coarser k-mesh, printed by the script:
step   energy/eV  volume/Å³  force/(eV/Å)  pressure/GPa  cycles
   1  -135.07386    227.833        0.4702        -0.323      24
   2  -135.09275      223.3        0.4505         0.154      13
   3  -135.16063    221.943        0.1452        -0.155      15
   4  -135.16934    223.098        0.0891         0.053      14
   5  -135.17828    222.617        0.0428        -0.002      15
   6  -135.17906    222.251         0.016             0      15

VASP's OSZICAR for Cs2Cu3F8, on the final 5×4×4 k-mesh:
       N       E                     dE             d eps       ncg     rms          rms(c)
DAV:   1     0.160985922344E+04    0.16099E+04   -0.53446E+04 12096   0.171E+03
DAV:   2     0.145879114432E+03   -0.14640E+04   -0.13939E+04 18424   0.766E+02
DAV:   3    -0.161613075446E+03   -0.30749E+03   -0.29856E+03 20440   0.302E+02
DAV:   4    -0.179907814516E+03   -0.18295E+02   -0.17971E+02 19144   0.106E+02
DAV:   5    -0.180534871454E+03   -0.62706E+00   -0.62076E+00 19784   0.174E+01
DAV:   6    -0.180564123437E+03   -0.29252E-01   -0.29143E-01 19032   0.404E+00    0.255E+01
DAV:   7    -0.137603298272E+03    0.42961E+02   -0.66077E+01 15544   0.543E+01    0.331E+01
DAV:   8    -0.135747919764E+03    0.18554E+01   -0.18461E+01 20192   0.260E+01    0.273E+01
DAV:   9    -0.135474004975E+03    0.27391E+00   -0.31182E+00 19936   0.153E+01    0.232E+01
DAV:  10    -0.135267352966E+03    0.20665E+00   -0.37086E+00 20784   0.241E+01    0.134E+01
DAV:  11    -0.135194923086E+03    0.72430E-01   -0.14924E+00 21512   0.994E+00    0.980E+00
DAV:  12    -0.135213955130E+03   -0.19032E-01   -0.60584E-01 15256   0.121E+01    0.323E+00
DAV:  13    -0.135205044766E+03    0.89104E-02   -0.16960E-01 18488   0.423E+00    0.184E+00
DAV:  14    -0.135187139414E+03    0.17905E-01   -0.22402E-02 20376   0.261E+00    0.154E+00
DAV:  15    -0.135177427038E+03    0.97124E-02   -0.60710E-02 22600   0.491E+00    0.800E-01
DAV:  16    -0.135181464479E+03   -0.40374E-02   -0.39890E-02 22392   0.224E+00    0.482E-01
DAV:  17    -0.135179954267E+03    0.15102E-02   -0.10180E-02 15000   0.186E+00    0.227E-01
DAV:  18    -0.135180291132E+03   -0.33686E-03   -0.63825E-03 23016   0.108E+00    0.178E-01
DAV:  19    -0.135180261842E+03    0.29289E-04   -0.15126E-03 17728   0.832E-01    0.818E-02
DAV:  20    -0.135180310911E+03   -0.49069E-04   -0.38911E-04 15048   0.269E-01    0.810E-02
DAV:  21    -0.135180310673E+03    0.23790E-06   -0.23922E-04 16952   0.271E-01    0.311E-02
DAV:  22    -0.135180314510E+03   -0.38364E-05   -0.58570E-05 15344   0.130E-01    0.183E-02
DAV:  23    -0.135180315253E+03   -0.74341E-06   -0.18442E-05 12840   0.299E-02
   1 F= -.13518032E+03 E0= -.13518032E+03  d E =-.384919E-17  mag=     3.0000

Cs4Cu3F10, as DFT relaxed it:
C2/m; a 13.926, b 6.199, c 7.799, α 90.0, β 116.5, γ 90.0
Cs 4i 0.812 0.000 0.714
Cs 4i 0.964 0.500 0.212
Cu 2c 0.000 0.000 0.500
Cu 4i 0.803 0.000 0.186
F 8j 0.610 0.287 0.561
F 4i 0.565 0.500 0.832
F 4i 0.818 0.500 0.772
F 4e 0.750 0.750 0.000
Cs has 10 or 11 F at 2.97–3.40 Å; Cu has 4 or 6 F at 1.86–2.23 Å.

The relaxation of Cs4Cu3F10 on the coarser k-mesh, printed by the script:
step   energy/eV  volume/Å³  force/(eV/Å)  pressure/GPa  cycles
   1  -206.60053    307.285        0.1702        -0.752      34
   2  -206.61446    301.179        0.1807        -0.042      13
   3   -206.6309    300.797        0.0385         0.101      13
   4  -206.63145     301.22         0.007         0.028      15

VASP's OSZICAR for Cs4Cu3F10, on the final 4×4×4 k-mesh:
       N       E                     dE             d eps       ncg     rms          rms(c)
DAV:   1     0.218503253916E+04    0.21850E+04   -0.66488E+04  8832   0.172E+03
DAV:   2     0.197332924736E+03   -0.19877E+04   -0.19043E+04 14196   0.724E+02
DAV:   3    -0.237249921738E+03   -0.43458E+03   -0.42470E+03 14944   0.319E+02
DAV:   4    -0.263127352747E+03   -0.25877E+02   -0.25459E+02 14056   0.112E+02
DAV:   5    -0.264148498705E+03   -0.10211E+01   -0.10117E+01 14592   0.188E+01
DAV:   6    -0.264201574343E+03   -0.53076E-01   -0.52836E-01 14120   0.453E+00    0.268E+01
DAV:   7    -0.212355730123E+03    0.51846E+02   -0.12655E+02 12000   0.527E+01    0.396E+01
DAV:   8    -0.208592161626E+03    0.37636E+01   -0.10532E+01 11760   0.328E+01    0.306E+01
DAV:   9    -0.206936427489E+03    0.16557E+01   -0.44902E+00 16920   0.220E+01    0.230E+01
DAV:  10    -0.206606581395E+03    0.32985E+00   -0.84213E+00 15536   0.156E+01    0.209E+01
DAV:  11    -0.206279040648E+03    0.32754E+00   -0.83356E+00 15016   0.211E+01    0.110E+01
DAV:  12    -0.206793870957E+03   -0.51483E+00   -0.11080E+00 15328   0.779E+00    0.793E+00
DAV:  13    -0.206946358206E+03   -0.15249E+00   -0.54454E-01 15416   0.597E+00    0.706E+00
DAV:  14    -0.206821110512E+03    0.12525E+00   -0.23059E-01 12328   0.541E+00    0.463E+00
DAV:  15    -0.206733844943E+03    0.87266E-01   -0.32032E-01 14992   0.479E+00    0.308E+00
DAV:  16    -0.206737321944E+03   -0.34770E-02   -0.48448E-02 14464   0.216E+00    0.254E+00
DAV:  17    -0.206721425066E+03    0.15897E-01   -0.11058E-02 16328   0.117E+00    0.205E+00
DAV:  18    -0.206703023290E+03    0.18402E-01   -0.67871E-03 16416   0.118E+00    0.173E+00
DAV:  19    -0.206679304492E+03    0.23719E-01   -0.83043E-03 15376   0.175E+00    0.135E+00
DAV:  20    -0.206650489166E+03    0.28815E-01   -0.20982E-02 16408   0.264E+00    0.877E-01
DAV:  21    -0.206644547427E+03    0.59417E-02   -0.12809E-02 16488   0.120E+00    0.671E-01
DAV:  22    -0.206643127450E+03    0.14200E-02   -0.16410E-03 12384   0.356E-01    0.627E-01
DAV:  23    -0.206642572039E+03    0.55541E-03   -0.41284E-04 12596   0.140E-01    0.610E-01
DAV:  24    -0.206640001493E+03    0.25705E-02   -0.92554E-04 16000   0.643E-01    0.543E-01
DAV:  25    -0.206635027486E+03    0.49740E-02   -0.41722E-03 16504   0.143E+00    0.350E-01
DAV:  26    -0.206634141955E+03    0.88553E-03   -0.27684E-03 16296   0.447E-01    0.259E-01
DAV:  27    -0.206633104334E+03    0.10376E-02   -0.51807E-04 14104   0.582E-01    0.170E-01
DAV:  28    -0.206632421302E+03    0.68303E-03   -0.20086E-03 16568   0.795E-01    0.495E-02
DAV:  29    -0.206632488847E+03   -0.67545E-04   -0.12154E-03 16416   0.375E-01    0.411E-02
DAV:  30    -0.206632482527E+03    0.63200E-05   -0.23784E-04 10560   0.220E-01    0.211E-02
DAV:  31    -0.206632489005E+03   -0.64777E-05   -0.51456E-05  8888   0.595E-02    0.207E-02
DAV:  32    -0.206632488651E+03    0.35344E-06   -0.13730E-05  7280   0.412E-02
   1 F= -.20663249E+03 E0= -.20663249E+03  d E =-.798391E-19  mag=     2.9991

CsCuF3, as DFT relaxed it:
C2/c; a 6.239, b 10.311, c 14.813, α 90.0, β 91.9, γ 90.0
Cs 8f 0.492 0.657 0.908
Cs 4e 0.500 0.021 0.250
Cu 8f 0.493 0.314 0.845
Cu 4b 0.500 0.000 0.500
F 8f 0.211 0.104 0.413
F 8f 0.498 0.842 0.422
F 8f 0.710 0.078 0.430
F 8f 0.717 0.238 0.732
F 4e 0.500 0.450 0.750
Cs has 12 F at 2.92–3.18 Å; Cu has 4 F at 1.87–1.99 Å.

The relaxation of CsCuF3 on the coarser k-mesh, printed by the script:
step   energy/eV  volume/Å³  force/(eV/Å)  pressure/GPa  cycles
   1  -342.97401    476.191        0.1986         0.549      22
   2  -342.95258    485.776        0.2253        -0.134      18
   3  -343.01643    477.862        0.0494        -0.174      13
   4  -343.01713    475.671        0.0126         0.188      12
   5  -343.01758    476.927        0.0047        -0.201      17
   6  -343.01752    476.256        0.0045          0.07      16

VASP's OSZICAR for CsCuF3, on the final 5×5×2 k-mesh:
       N       E                     dE             d eps       ncg     rms          rms(c)
DAV:   1     0.401520327249E+04    0.40152E+04   -0.12155E+05 11400   0.183E+03
DAV:   2     0.437268823103E+03   -0.35779E+04   -0.34356E+04 17898   0.789E+02
DAV:   3    -0.379386576593E+03   -0.81666E+03   -0.79150E+03 19400   0.325E+02
DAV:   4    -0.444215181154E+03   -0.64829E+02   -0.63491E+02 18224   0.138E+02
DAV:   5    -0.447232387253E+03   -0.30172E+01   -0.29825E+01 19272   0.254E+01
DAV:   6    -0.447393162676E+03   -0.16078E+00   -0.15998E+00 18008   0.638E+00    0.363E+01
DAV:   7    -0.347735308403E+03    0.99658E+02   -0.88870E+01 13856   0.518E+01    0.441E+01
DAV:   8    -0.346566660027E+03    0.11686E+01   -0.14307E+01 18296   0.173E+01    0.384E+01
DAV:   9    -0.343942355935E+03    0.26243E+01   -0.58201E+00 18128   0.157E+01    0.224E+01
DAV:  10    -0.343039242266E+03    0.90311E+00   -0.89989E+00 20624   0.197E+01    0.665E+00
DAV:  11    -0.343038882360E+03    0.35991E-03   -0.14588E+00 16072   0.825E+00    0.268E+00
DAV:  12    -0.343011633706E+03    0.27249E-01   -0.28381E-01 18000   0.374E+00    0.154E+00
DAV:  13    -0.343016835521E+03   -0.52018E-02   -0.33833E-02 16768   0.128E+00    0.731E-01
DAV:  14    -0.343017300579E+03   -0.46506E-03   -0.47456E-03 19096   0.649E-01    0.414E-01
DAV:  15    -0.343017993083E+03   -0.69250E-03   -0.23454E-03 19776   0.269E-01    0.244E-01
DAV:  16    -0.343018505142E+03   -0.51206E-03   -0.53192E-04 15776   0.205E-01    0.143E-01
DAV:  17    -0.343018446408E+03    0.58734E-04   -0.48956E-04 17184   0.170E-01    0.798E-02
DAV:  18    -0.343018470873E+03   -0.24465E-04   -0.64839E-05 13768   0.573E-02    0.382E-02
DAV:  19    -0.343018497881E+03   -0.27008E-04   -0.23598E-05  9624   0.400E-02    0.292E-02
DAV:  20    -0.343018516005E+03   -0.18124E-04   -0.51019E-06  7608   0.327E-02    0.187E-02
DAV:  21    -0.343018515910E+03    0.95530E-07   -0.39715E-06  7520   0.204E-02
   1 F= -.34301852E+03 E0= -.34301852E+03  d E =-.578222E-22  mag=     6.0000
